# Searches of neighbouring compositions: K3Na7Li8Si6O3F36

DFT here is VASP in r²SCAN+rVV10. “The potential” is a learned interatomic potential.

NaLiSiF6, as DFT relaxed it:
P21212; a 4.727, b 4.870, c 8.453, α 90.0, β 90.0, γ 90.0
Na 2b 0.500 0.000 0.886
Li 2a 0.000 0.000 0.546
Si 2b 0.000 0.500 0.737
F 4c 0.793 0.365 0.879
F 4c 0.208 0.646 0.594
F 4c 0.301 0.713 0.272
Na has 6 F at 2.21–2.31 Å; Li has 6 F at 1.95–2.08 Å; Si has 6 F at 1.69–1.71 Å.

The relaxation of NaLiSiF6 on the coarser k-mesh, printed by the script:
step   energy/eV  volume/Å³  force/(eV/Å)  pressure/GPa  cycles
   1  -126.92989     196.45        0.4006          1.28      14
   2  -126.92763    192.546        0.4173         2.307      10
   3  -126.96123    194.548        0.0236         0.046      14
   4  -126.96136     194.57        0.0033         -0.06      12

VASP's OSZICAR for NaLiSiF6, on the final 5×5×3 k-mesh:
       N       E                     dE             d eps       ncg     rms          rms(c)
DAV:   1    -0.126985100153E+03   -0.12699E+03   -0.26954E+00  4128   0.188E+01    0.234E+00
DAV:   2    -0.126989213292E+03   -0.41131E-02   -0.63258E-01  4360   0.102E+01    0.227E+00
DAV:   3    -0.126973673487E+03    0.15540E-01   -0.28460E-02  4680   0.228E+00    0.126E+00
DAV:   4    -0.126964894096E+03    0.87794E-02   -0.16772E-02  5216   0.199E+00    0.206E-01
DAV:   5    -0.126964110181E+03    0.78391E-03   -0.96609E-03  4664   0.783E-01    0.246E-01
DAV:   6    -0.126963915918E+03    0.19426E-03   -0.21940E-03  3904   0.532E-01    0.951E-02
DAV:   7    -0.126963890139E+03    0.25778E-04   -0.20061E-04  4720   0.138E-01    0.539E-02
DAV:   8    -0.126963871909E+03    0.18231E-04   -0.88785E-06  2944   0.730E-02    0.271E-02
DAV:   9    -0.126963852307E+03    0.19602E-04   -0.92185E-05  4392   0.133E-01    0.128E-02
DAV:  10    -0.126963838130E+03    0.14176E-04   -0.41658E-05  3672   0.442E-02    0.992E-03
DAV:  11    -0.126963818404E+03    0.19726E-04   -0.13374E-06  2240   0.242E-02    0.418E-03
DAV:  12    -0.126963819639E+03   -0.12350E-05   -0.95972E-07  2072   0.223E-02
   1 F= -.12696382E+03 E0= -.12696382E+03  d E =-.102652E-20

KLiSiF6, as DFT relaxed it:
P21/c; a 5.541, b 9.597, c 8.009, α 90.0, β 90.0, γ 90.0
K 4e 0.308 0.792 0.006
Li 4e 0.783 0.929 0.696
Si 4e 0.229 0.082 0.737
F 4e 0.713 0.920 0.469
F 4e 0.178 0.088 0.943
F 4e 0.665 0.752 0.256
F 4e 0.873 0.087 0.274
F 4e 0.942 0.133 0.700
F 4e 0.510 0.020 0.777
K has 12 F at 2.64–3.10 Å; Li has 5 F at 1.86–2.15 Å; Si has 6 F at 1.67–1.72 Å.

The relaxation of KLiSiF6 on the coarser k-mesh, printed by the script:
step   energy/eV  volume/Å³  force/(eV/Å)  pressure/GPa  cycles
   1  -274.46479    432.058        0.4116         1.281       9
   2  -274.46667    423.468        0.4244         2.005      13
   3  -274.52784    427.249        0.0361        -0.095      14
   4  -274.52789    427.829        0.0612        -0.274      13
   5  -274.53879    425.865         0.016        -0.044      14

VASP's OSZICAR for KLiSiF6, on the final 4×3×3 k-mesh:
       N       E                     dE             d eps       ncg     rms          rms(c)
DAV:   1    -0.274578078393E+03   -0.27458E+03   -0.54241E+00  6072   0.140E+01    0.394E+00
DAV:   2    -0.274545887712E+03    0.32191E-01   -0.29092E-01  7184   0.330E+00    0.365E+00
DAV:   3    -0.274538852229E+03    0.70355E-02   -0.37978E-02  7016   0.961E-01    0.223E+00
DAV:   4    -0.274539550532E+03   -0.69830E-03   -0.76059E-03  7016   0.400E-01    0.202E-01
DAV:   5    -0.274540068512E+03   -0.51798E-03   -0.84393E-04  7368   0.129E-01    0.192E-01
DAV:   6    -0.274540168959E+03   -0.10045E-03   -0.93355E-05  6256   0.558E-02    0.260E-02
DAV:   7    -0.274540160973E+03    0.79861E-05   -0.37013E-05  4128   0.461E-02
   1 F= -.27454016E+03 E0= -.27454016E+03  d E =-.116745E-31

KNa2SiF7, as DFT relaxed it:
Cmcm; a 7.220, b 12.555, c 5.854, α 90.0, β 90.0, γ 90.0
K 4c 0.500 0.690 0.250
Na 8g 0.209 0.937 0.250
Si 4c 0.500 0.849 0.750
F 16h 0.166 0.651 0.046
F 4c 0.500 0.713 0.750
F 4c 0.000 0.516 0.250
F 4a 0.000 0.000 0.000
K has 12 F at 2.74–2.94 Å; Na has 6 F at 2.24–2.42 Å; Si has 6 F at 1.69–1.71 Å.

The relaxation of KNa2SiF7 on the coarser k-mesh, printed by the script:
step   energy/eV  volume/Å³  force/(eV/Å)  pressure/GPa  cycles
   1  -159.50879    269.713        0.3973         0.584       9
   2  -159.51774    264.353        0.4104         1.596      13
   3  -159.55012    265.289        0.0226         0.096      19

VASP's OSZICAR for KNa2SiF7, on the final 4×4×4 k-mesh:
       N       E                     dE             d eps       ncg     rms          rms(c)
DAV:   1    -0.159577116949E+03   -0.15958E+03   -0.38983E+00  5424   0.183E+01    0.268E+00
DAV:   2    -0.159559056714E+03    0.18060E-01   -0.31252E-01  6496   0.565E+00    0.222E+00
DAV:   3    -0.159554865879E+03    0.41908E-02   -0.41505E-02  7632   0.158E+00    0.108E+00
DAV:   4    -0.159553294975E+03    0.15709E-02   -0.73244E-03  6840   0.591E-01    0.168E-01
DAV:   5    -0.159552932092E+03    0.36288E-03   -0.85013E-04  6592   0.297E-01    0.919E-02
DAV:   6    -0.159552903528E+03    0.28564E-04   -0.22623E-04  6832   0.114E-01    0.380E-02
DAV:   7    -0.159552828733E+03    0.74796E-04   -0.80221E-05  5344   0.705E-02    0.150E-02
DAV:   8    -0.159552803013E+03    0.25719E-04   -0.25771E-05  5328   0.403E-02    0.386E-03
DAV:   9    -0.159552802506E+03    0.50717E-06   -0.41890E-06  3184   0.191E-02
   1 F= -.15955280E+03 E0= -.15955280E+03  d E =-.150664E-32

Li2SiF6, as DFT relaxed it:
P321; a 8.125, b 8.125, c 4.469, α 90.0, β 90.0, γ 120.0
Li 3f 0.298 0.000 0.500
Li 3e 0.633 0.000 0.000
Si 1a 0.000 0.000 0.000
Si 2d 0.667 0.333 0.510
F 6g 0.905 0.802 0.785
F 6g 0.583 0.447 0.726
F 6g 0.225 0.756 0.706
Li has 6 F at 1.92–2.11 Å; Si has 6 F at 1.69–1.70 Å.

The relaxation of Li2SiF6 on the coarser k-mesh, printed by the script:
step   energy/eV  volume/Å³  force/(eV/Å)  pressure/GPa  cycles
   1  -193.19372    260.024        0.0286        -0.928       8
   2  -193.20709    254.857        0.0344         0.168      11
   3  -193.20982    255.491         0.009         -0.21      12

VASP's OSZICAR for Li2SiF6, on the final 5×4×4 k-mesh:
       N       E                     dE             d eps       ncg     rms          rms(c)
DAV:   1    -0.193233762768E+03   -0.19323E+03   -0.35920E+00  4384   0.159E+01    0.330E+00
DAV:   2    -0.193208485525E+03    0.25277E-01   -0.13398E-01  4896   0.281E+00    0.271E+00
DAV:   3    -0.193208070363E+03    0.41516E-03   -0.32137E-02  4960   0.884E-01    0.104E+00
DAV:   4    -0.193209646603E+03   -0.15762E-02   -0.33709E-03  5040   0.553E-01    0.230E-01
DAV:   5    -0.193210409912E+03   -0.76331E-03   -0.33860E-04  4552   0.113E-01    0.136E-01
DAV:   6    -0.193210614675E+03   -0.20476E-03   -0.10754E-04  4336   0.664E-02    0.236E-02
DAV:   7    -0.193210595134E+03    0.19541E-04   -0.11560E-05  3112   0.337E-02    0.620E-03
DAV:   8    -0.193210590718E+03    0.44158E-05   -0.88538E-06  2552   0.168E-02
   1 F= -.19321059E+03 E0= -.19321059E+03  d E =-.580182E-12

K2SiF6, as DFT relaxed it:
Fm-3m; a 7.918, b 7.918, c 7.918, α 90.0, β 90.0, γ 90.0
K 8c 0.250 0.250 0.750
Si 4a 0.000 0.000 0.000
F 24e 0.000 0.000 0.786
K has 12 F at 2.81 Å; Si has 6 F at 1.70 Å.

The relaxation of K2SiF6 on the coarser k-mesh, printed by the script:
step  energy/eV  volume/Å³  force/(eV/Å)  pressure/GPa  cycles
   1  -72.89575    129.917        0.0582        -0.801       9
   2  -72.90802    127.336         0.065        -0.195       9
   3  -72.91222    125.287        0.0068        -0.068      11
   4  -72.91257    124.605        0.0014         -0.02      10
   5  -72.91172    124.097        0.0009         0.052      10

VASP's OSZICAR for K2SiF6, on the final 5×5×5 k-mesh:
       N       E                     dE             d eps       ncg     rms          rms(c)
DAV:   1    -0.729292234379E+02   -0.72929E+02   -0.16201E+00  1376   0.144E+01    0.176E+00
DAV:   2    -0.729138767528E+02    0.15347E-01   -0.55493E-02  1520   0.207E+00    0.154E+00
DAV:   3    -0.729118302336E+02    0.20465E-02   -0.19546E-02  1504   0.790E-01    0.545E-01
DAV:   4    -0.729117972332E+02    0.33000E-04   -0.18901E-03  1600   0.508E-01    0.143E-01
DAV:   5    -0.729117889870E+02    0.82462E-05   -0.18933E-04  1584   0.878E-02    0.550E-02
DAV:   6    -0.729117976089E+02   -0.86219E-05   -0.44862E-05  1456   0.608E-02    0.263E-02
DAV:   7    -0.729117952864E+02    0.23225E-05   -0.43413E-06  1024   0.303E-02
   1 F= -.72911795E+02 E0= -.72911795E+02  d E =-.755632E-21

SiO2, as DFT relaxed it:
P3221; a 4.863, b 4.863, c 5.373, α 90.0, β 90.0, γ 120.0
Si 3a 0.000 0.464 0.333
O 6c 0.132 0.722 0.556
Si has 4 O at 1.61–1.62 Å.

The relaxation of SiO2 on the coarser k-mesh, printed by the script:
step  energy/eV  volume/Å³  force/(eV/Å)  pressure/GPa  cycles
   1  -88.07695    113.867        0.0463        -0.839       9
   2  -88.09082    111.604        0.0394        -0.393      10
   3  -88.09409    109.808         0.026        -0.094      11
   4  -88.09419    110.044        0.0043         0.047      11

VASP's OSZICAR for SiO2, on the final 6×6×4 k-mesh:
       N       E                     dE             d eps       ncg     rms          rms(c)
DAV:   1    -0.881261373194E+02   -0.88126E+02   -0.13329E+00  2960   0.824E+00    0.309E+00
DAV:   2    -0.880983415840E+02    0.27796E-01   -0.99596E-02  3472   0.250E+00    0.250E+00
DAV:   3    -0.880947841023E+02    0.35575E-02   -0.27158E-02  3616   0.875E-01    0.635E-01
DAV:   4    -0.880943534853E+02    0.43062E-03   -0.31748E-03  3808   0.584E-01    0.208E-01
DAV:   5    -0.880942916374E+02    0.61848E-04   -0.31457E-04  3312   0.106E-01    0.732E-02
DAV:   6    -0.880943039136E+02   -0.12276E-04   -0.28413E-05  3408   0.326E-02    0.492E-02
DAV:   7    -0.880943063316E+02   -0.24180E-05   -0.53708E-06  2640   0.245E-02
   1 F= -.88094306E+02 E0= -.88094306E+02  d E =-.463341E-27

The lowest states of the two searches for NaLiSiF6, in the potential:
group   atoms  Å³/atom  meV/atom
P21212     18    10.91       0.0
P21212     18    10.91       0.0
P-31c      18    10.99       1.6
P-31c      18    10.99       1.6
P-421c     36    10.97       1.7
P-421c     36    10.97       1.7
P312        9    11.01       3.1
P312        9    11.01       3.1
P1         54    10.95       6.0
P6322      18    11.13       6.4
P6322      18    11.14       6.4
P1         54    10.97       6.4

The lowest of them:
P21212; a 4.763, b 4.878, c 8.455, α 90.0, β 90.0, γ 90.0
Na 2b 0.500 0.000 0.884
Li 2a 0.000 0.000 0.545
Si 2b 0.000 0.500 0.736
F 4c 0.796 0.365 0.877
F 4c 0.205 0.645 0.594
F 4c 0.303 0.715 0.272
Na has 6 F at 2.22–2.33 Å; Li has 6 F at 1.96–2.09 Å; Si has 6 F at 1.67–1.70 Å.

The lowest states of the two searches for KLiSiF6, in the potential:
group    atoms  Å³/atom  meV/atom
P21/c       36    12.00       0.0
Pbcm        36    11.61       0.7
P212121     36    12.30       1.0
P21/c       36    12.53       3.8
P21/c       36    12.51       3.9
P21         54    11.78       4.3
P6322       18    13.27       7.7
P-6c2       18    13.26       7.8
P-31c       18    13.27       8.6
P312         9    13.26       8.7
Cmc21       18    12.13       9.9
P21/m       18    12.62      11.3

The lowest of them:
P21/c; a 5.479, b 9.656, c 8.166, α 90.0, β 90.2, γ 90.0
K 4e 0.301 0.299 0.505
Li 4e 0.777 0.425 0.188
Si 4e 0.230 0.584 0.234
F 4e 0.707 0.415 0.967
F 4e 0.176 0.586 0.434
F 4e 0.661 0.252 0.755
F 4e 0.876 0.581 0.782
F 4e 0.945 0.638 0.195
F 4e 0.511 0.521 0.274
K has 12 F at 2.62–3.11 Å; Li has 4 F at 1.85–1.92 Å; Si has 6 F at 1.66–1.70 Å.

The lowest of them:
P-4; a 4.947, b 4.947, c 8.603, α 90.0, β 90.0, γ 90.0
Na 1a 0.000 0.000 0.000
Na 2g 0.500 0.000 0.382
Li 1c 0.500 0.500 0.000
Si 2g 0.000 0.500 0.246
F 4h 0.803 0.225 0.236
F 4h 0.801 0.639 0.104
F 4h 0.642 0.192 0.617
Na has 6 or 8 F at 2.23–2.51 Å; Li has 4 F at 1.87 Å; Si has 6 F at 1.67–1.71 Å.

The lowest states of the two searches for K2NaSiF7, in the potential:
group  atoms  Å³/atom  meV/atom
Pc        44    13.75       0.0
P1        44    13.74       0.0
P2/c      44    13.72       0.0
P1        44    13.66       0.3
P1        44    13.63       0.4
P1        44    13.66       0.7
Pnma      44    13.84       1.6
Pnma      44    13.83       1.6
Cmc21     44    14.06       2.1
Cmc21     44    14.06       2.1
C2/c      44    13.84       2.3
C2/c      44    13.84       2.3

The lowest of them:
P1; a 7.504, b 7.585, c 10.627, α 90.0, β 90.0, γ 90.9
K 0.008 0.511 0.020
K 0.248 0.250 0.711
K 0.742 0.243 0.254
K 0.750 0.746 0.733
K 0.507 0.010 0.983
K 0.748 0.750 0.290
K 0.244 0.743 0.748
K 0.249 0.245 0.268
Na 0.254 0.754 0.265
Na 0.500 0.999 0.504
Na 0.754 0.254 0.737
Na 0.000 0.499 0.498
Si 0.498 0.499 0.001
Si 0.998 0.999 0.000
Si 0.000 0.999 0.501
Si 0.500 0.498 0.500
F 0.524 0.024 0.723
F 0.476 0.976 0.286
F 0.524 0.686 0.916
F 0.171 0.059 0.908
F 0.472 0.312 0.087
F 0.825 0.939 0.093
F 0.672 0.556 0.095
F 0.140 0.898 0.096
F 0.357 0.602 0.097
F 0.021 0.187 0.086
F 0.639 0.395 0.906
F 0.975 0.811 0.915
F 0.855 0.100 0.904
F 0.324 0.441 0.909
F 0.025 0.526 0.279
F 0.976 0.476 0.715
F 0.053 0.212 0.478
F 0.447 0.285 0.477
F 0.947 0.785 0.524
F 0.553 0.712 0.524
F 0.210 0.960 0.548
F 0.555 0.454 0.650
F 0.945 0.043 0.651
F 0.445 0.543 0.351
F 0.054 0.954 0.352
F 0.290 0.537 0.547
F 0.710 0.460 0.453
F 0.789 0.037 0.455
K has 6 to 10 F at 2.55–3.01 Å; Na has 6 F at 2.23–2.44 Å; Si has 6 F at 1.67–1.70 Å.

The lowest states of the two searches for KNa2SiF7, in the potential:
group  atoms  Å³/atom  meV/atom
Cmcm      22    12.26       0.0
Cmcm      22    12.26       0.0
Cc        44    12.58      10.9
Cc        44    12.59      10.9
C2/c      44    12.57      11.1
P1        44    12.65      13.8
P21/c     44    12.71      13.9
P21/c     44    12.72      13.9
C2        44    12.65      13.9
Pnc2      44    12.83      14.1
Pnc2      44    12.82      14.1
Pna21     44    12.83      14.2

The lowest of them:
Cmcm; a 7.224, b 12.720, c 5.871, α 90.0, β 90.0, γ 90.0
K 4c 0.500 0.690 0.750
Na 8g 0.209 0.937 0.750
Si 4c 0.500 0.849 0.250
F 16h 0.165 0.652 0.547
F 4c 0.500 0.715 0.250
F 4c 0.000 0.519 0.750
F 4a 0.000 0.000 0.500
K has 12 F at 2.74–2.95 Å; Na has 6 F at 2.26–2.46 Å; Si has 6 F at 1.68–1.70 Å.

The lowest states of the two searches for KNaLiSiF7, in the potential:
group  atoms  Å³/atom  meV/atom
Immm      22    13.22       0.0
P-1       22    12.86       5.3
C2/m      22    12.86       5.3
Cc        22    12.01       6.5
Pm        44    11.90       7.2
P-1       44    12.30       8.4
P1        44    12.27       8.7
P21       22    11.88       9.5
P1        22    13.18       9.7
Ama2      22    11.39      10.1
Pm        22    11.50      10.5
Pc        44    11.98      10.7

The lowest of them:
C2/m; a 20.586, b 5.382, c 5.441, α 90.0, β 105.2, γ 90.0
K 4i 0.249 0.000 0.750
Na 4i 0.411 0.000 0.411
Li 4g 0.000 0.726 0.000
Si 4i 0.147 0.000 0.148
F 4i 0.500 0.000 0.756
F 8j 0.148 0.221 0.930
F 8j 0.148 0.779 0.368
F 4i 0.062 0.000 0.064
F 4i 0.267 0.500 0.768
K has 12 F at 2.71–2.80 Å; Na has 6 F at 2.26–2.44 Å; Li has 4 F at 1.80–1.92 Å; Si has 6 F at 1.68–1.70 Å.

The lowest states of the two searches for Na2SiOF4, in the potential:
group    atoms  Å³/atom  meV/atom
P21/c       32    11.59       0.0
P21/c       32    11.59       0.0
C2/c        32    11.53       2.0
P-1         48    11.55       2.5
P-1         16    11.53       4.6
P-1         16    11.53       4.6
P21/c       32    10.59       8.7
P21/c       32    10.59       8.7
P1          32    11.69      11.5
P212121     32    10.61      13.4
C2/c        48    10.69      14.2
C2/c        48    10.76      14.3

The lowest of them:
P21/c; a 7.933, b 5.455, c 9.580, α 90.0, β 116.5, γ 90.0
Na 4e 0.609 0.016 0.381
Na 4e 0.877 0.548 0.283
Si 4e 0.676 0.492 0.542
O 4e 0.501 0.791 0.979
F 4e 0.839 0.258 0.601
F 4e 0.848 0.694 0.553
F 4e 0.650 0.432 0.353
F 4e 0.250 0.056 0.765
Na has 6 or 7 O/F at 2.18–2.57 Å; Si has 6 O/F at 1.71–1.75 Å.

The lowest states of the two searches for KNaSiOF4, in the potential:
group  atoms  Å³/atom  meV/atom
P21/c     32    12.96       0.0
C2/m      16    12.92       0.4
P-1       32    13.29      17.3
P1        64    13.18      17.6
P1        32    13.14      17.7
P1        64    13.23      17.8
P1        32    13.61      28.1
P1        16    13.99      29.1
P1        16    13.66      29.3
P1        16    13.82      29.5
P1        64    13.48      30.4
P1        32    13.40      30.7

The lowest of them:
P21/c; a 8.433, b 5.518, c 9.908, α 90.0, β 115.9, γ 90.0
K 4e 0.125 0.524 0.217
Na 4e 0.612 0.994 0.881
Si 4e 0.340 0.008 0.473
O 4e 0.498 0.710 0.010
F 4e 0.816 0.298 0.035
F 4e 0.186 0.234 0.443
F 4e 0.385 0.042 0.661
F 4e 0.750 0.484 0.220
K has 7 F at 2.51–2.92 Å; Na has 7 O/F at 2.20–2.53 Å; Si has 6 O/F at 1.71–1.74 Å.
